# The removal of an element for F1-1: SrLi2ThO4

Its self-consistent runs, the preliminary ones and those for corrections included. Energies and band edges depend on the cutoff and k-points, and different programs and functionals share no zero
| Program | Functional | Cutoff (eV) | Cell | Å³/atom | k-points | Energy (eV) | Pressure (GPa) | Largest force (eV/Å) |
| --- | --- | --- | --- | --- | --- | --- | --- | --- |
| VASP | r2scan+rvv10 (spin) | 500 | Sr2Th2O8 | 14.755 | 19 | −265.71554 |  | 1.2211 |
| VASP | r2scan+rvv10 (spin) | 600 | Sr2Th2O8 | 15.401 | 56 | −266.59462 | −0.072 | 0.0172 |
| VASP | r2scan+rvv10 (spin) | 600 | Sr2Th2O8 | 15.394 | 56 | −266.59471 | −0.002 | 0.0021 |
| VASP | r2scan+rvv10 (spin) | 500 | Sr2Th2O8 | 17.146 | 19 | −263.11584 |  | 1.4569 |
| VASP | r2scan+rvv10 (spin) | 600 | Sr2Th2O8 | 15.084 | 19 | −265.92419 | −0.049 | 0.0475 |
| VASP | r2scan+rvv10 (spin) | 600 | Sr2Th2O8 | 15.055 | 26 | −265.92801 | 0.032 | 0.0146 |
| VASP | r2scan+rvv10 (spin) | 600 | Sr2Th2O8 | 15.058 | 56 | −265.92675 | −0.011 | 0.0049 |
| VASP | r2scan+rvv10 | 500 | Sr2Th2O8 | 15.394 | 25 | −265.83582 |  | 0.3721 |
| VASP | r2scan+rvv10 (spin) | 500 | Sr2Th2O8 | 15.394 | 25 | −266.59666 |  | 0.0115 |
| VASP | r2scan+rvv10 (spin) | 500 | Sr2Th2O8 | 15.394 | 25 | −266.60049 |  | 0.0253 |
| VASP | r2scan+rvv10 (spin) | 500 | Sr2Th2O8 | 15.394 | 25 | −265.83582 |  | 0.3715 |
| VASP | r2scan+rvv10 (spin) | 500 | Sr2Th2O8 | 15.394 | 25 | −265.83582 |  | 0.3719 |
| VASP | r2scan+rvv10 (spin) | 500 | Sr2Th2O8 | 15.394 | 25 | −266.51191 |  | 0.0678 |
| VASP | r2scan+rvv10 (spin) | 500 | Sr4Th4O16 | 15.394 | 18 | −533.05213 |  | 0.0666 |
| VASP | r2scan+rvv10 (spin) | 500 | Sr2Th2O8 | 15.394 | 33 | −266.59624 |  | 0.0111 |
| VASP | r2scan+rvv10 (spin) | 500 | Sr2Th2O8 | 15.394 | 25 | −266.52755 |  | 0.0659 |
| VASP | r2scan+rvv10 (spin) | 500 | Sr4Th4O16 | 15.394 | 18 | −533.08365 |  | 0.0664 |
| VASP | r2scan+rvv10 (spin) | 500 | Sr4Th4O16 | 15.394 | 18 | −533.17145 |  | 0.0210 |
| VASP | r2scan+rvv10 (spin) | 500 | Sr2Th2O8 | 15.394 | 25 | −266.56023 |  | 0.0656 |
| VASP | r2scan+rvv10 (spin) | 500 | Sr2Th2O8 | 15.394 | 37 | −266.60046 |  | 0.0249 |
| VASP | r2scan+rvv10 (spin) | 500 | Sr2Th2O8 | 15.394 | 37 | −266.59665 |  | 0.0124 |
| VASP | r2scan+rvv10 (spin) | 500 | Sr4Th4O16 | 15.394 | 18 | −533.18166 |  | 0.0313 |
| VASP | r2scan+rvv10 (spin) | 500 | Sr2Th2O8 | 15.394 | 37 | −266.56021 |  | 0.0655 |
| VASP | r2scan+rvv10 (spin) | 500 | Sr2Th2O8 | 15.394 | 37 | −266.59665 |  | 0.0113 |
| VASP | r2scan+rvv10 (spin) | 500 | Sr2Th2O8 | 15.394 | 37 | −266.20016 |  | 0.3578 |
| VASP | r2scan+rvv10 (spin) | 500 | Sr2Th2O8 | 15.394 | 37 | −266.59665 |  | 0.0118 |
| VASP | r2scan+rvv10 (spin) | 500 | Sr2Th2O8 | 15.394 | 25 | −266.23735 |  | 0.3453 |
| VASP | r2scan+rvv10 (spin) | 500 | Sr2Th2O8 | 15.394 | 37 | −266.19197 |  | 0.3508 |
| VASP | r2scan+rvv10 (spin) | 500 | Sr2Th2O8 | 15.394 | 37 | −266.21468 |  | 0.3637 |
| VASP | r2scan+rvv10 (spin) | 500 | Sr2Th2O8 | 15.394 | 37 | −266.59665 |  | 0.0111 |
| VASP | r2scan+rvv10 (spin) | 500 | Sr2Th2O8 | 15.394 | 37 | −266.19458 |  | 0.3372 |
| VASP | r2scan+rvv10 (spin) | 500 | Sr2Th2O8 | 15.394 | 25 | −266.20269 |  | 0.3600 |
| VASP | r2scan+rvv10 (spin) | 500 | Sr2Th2O8 | 15.394 | 37 | −266.59665 |  | 0.0114 |
| VASP | r2scan+rvv10 (spin) | 500 | Sr2Th2O8 | 15.394 | 37 | −266.59665 |  | 0.0112 |
| VASP | r2scan+rvv10 (spin) | 500 | Sr2Th2O8 | 15.394 | 37 | −266.60046 |  | 0.0250 |
| VASP | r2scan+rvv10 (spin) | 500 | Sr2Th2O8 | 15.394 | 37 | −266.21520 |  | 0.3536 |
| VASP | r2scan+rvv10 (spin) | 500 | Sr2Th2O8 | 15.394 | 25 | −265.83582 |  | 0.3709 |
| VASP | r2scan+rvv10 (spin) | 500 | Sr2Th2O8 | 15.394 | 25 | −265.83582 |  | 0.3710 |
| VASP | r2scan+rvv10 (spin) | 500 | Sr4Th4O16 | 15.394 | 18 | −531.67377 |  | 0.3703 |
| VASP | r2scan+rvv10 (spin) | 500 | Sr4Th4O16 | 15.394 | 18 | −531.67377 |  | 0.3707 |
| VASP | r2scan+rvv10 (spin) | 500 | Sr2Th2O8 | 15.394 | 25 | −265.83582 |  | 0.3732 |
| VASP | r2scan+rvv10 (spin) | 500 | Sr4Th4O16 | 15.394 | 18 | −531.67378 |  | 0.3706 |
| VASP | r2scan+rvv10 (spin) | 600 | Sr2Th2O8 | 15.392 | 74 | −266.59508 | 0.023 | 0.0060 |
| VASP | r2scan+rvv10 (spin) | 600 | Sr2Th2O8 | 15.391 | 26 | −266.60078 | 0.002 | 0.0011 |
| VASP | r2scan+rvv10 (spin) | 600 | Sr2Th2O8 | 15.402 | 26 | −266.56104 | 0.008 | 0.0085 |
| VASP | r2scan+rvv10 (spin) | 600 | Sr2Th2O8 | 15.400 | 20 | −266.56108 | 0.006 | 0.0056 |
| VASP | r2scan+rvv10 | 600 | Sr2Th2O8 | 15.087 | 56 | −266.30620 | 0.001 | 0.0062 |
| VASP | r2scan+rvv10 | 600 | Sr2Th2O8 | 15.102 | 30 | −266.24122 | 0.002 | 0.0016 |
| VASP | r2scan+rvv10 (spin) | 600 | Sr2Th2O8 | 15.391 | 32 | −266.60105 | 0.006 | 0.0013 |
| VASP | r2scan+rvv10 (spin) | 600 | Sr2Th2O8 | 15.404 | 39 | −266.56089 | −0.008 | 0.0074 |
| VASP | r2scan+rvv10 | 500 | Sr2Th2O8 | 15.058 | 37 | −265.24840 |  | 1.3617 |
| VASP | r2scan+rvv10 (spin) | 500 | Sr2Th2O8 | 15.058 | 37 | −265.92877 |  | 0.0072 |
| VASP | r2scan+rvv10 (spin) | 500 | Sr2Th2O8 | 15.058 | 37 | −265.83426 |  | 0.1671 |
| VASP | r2scan+rvv10 (spin) | 500 | Sr2Th2O8 | 15.058 | 37 | −265.86534 |  | 0.1011 |
| VASP | r2scan+rvv10 (spin) | 500 | Sr2Th2O8 | 15.058 | 37 | −265.80340 |  | 0.1166 |
| VASP | r2scan+rvv10 (spin) | 500 | Sr2Th2O8 | 15.058 | 37 | −265.76941 |  | 0.2999 |
| VASP | r2scan+rvv10 (spin) | 500 | Sr4Th4O16 | 15.058 | 26 | −531.81570 |  | 0.0632 |
| VASP | r2scan+rvv10 (spin) | 500 | Sr2Th2O8 | 15.058 | 50 | −265.92932 |  | 0.0053 |
| VASP | r2scan+rvv10 (spin) | 500 | Sr4Th4O16 | 15.058 | 21 | −531.77133 |  | 0.0721 |
| VASP | r2scan+rvv10 (spin) | 500 | Sr2Th2O8 | 15.058 | 42 | −265.92852 |  | 0.0065 |
| VASP | r2scan+rvv10 (spin) | 500 | Sr4Th4O16 | 15.058 | 21 | −531.80105 |  | 0.0541 |
| VASP | r2scan+rvv10 (spin) | 500 | Sr4Th4O16 | 15.058 | 26 | −531.76214 |  | 0.0632 |
| VASP | r2scan+rvv10 (spin) | 500 | Sr4Th4O16 | 15.058 | 26 | −531.81131 |  | 0.0747 |
| VASP | r2scan+rvv10 (spin) | 500 | Sr4Th4O16 | 15.058 | 26 | −531.75016 |  | 0.0724 |
| VASP | r2scan+rvv10 (spin) | 500 | Sr4Th4O16 | 15.058 | 26 | −531.63604 |  | 0.1484 |
| VASP | r2scan+rvv10 (spin) | 500 | Sr4Th4O16 | 15.058 | 26 | −531.64511 |  | 0.1545 |
| VASP | r2scan+rvv10 (spin) | 500 | Sr4Th4O16 | 15.058 | 26 | −531.65605 |  | 0.1548 |
| VASP | r2scan+rvv10 (spin) | 500 | Sr4Th4O16 | 15.058 | 26 | −531.64084 |  | 0.1726 |
| VASP | r2scan+rvv10 (spin) | 500 | Sr4Th4O16 | 15.058 | 21 | −531.66321 |  | 0.1582 |
| VASP | r2scan+rvv10 (spin) | 500 | Sr4Th4O16 | 15.058 | 21 | −530.73940 |  | 0.9700 |
| VASP | r2scan+rvv10 (spin) | 600 | Sr2Th2O8 | 15.058 | 126 | −265.92650 | 0.007 | 0.0042 |
| VASP | r2scan+rvv10 | 600 | Sr2Th2O8 | 15.356 | 56 | −268.47908 | 0.039 | 0.0060 |
| VASP | r2scan+rvv10 | 600 | Sr2Th2O8 | 15.354 | 14 | −268.47846 | 0.001 | 0.0005 |
| VASP | r2scan+rvv10 (spin) | 600 | Sr2Th2O8 | 15.363 | 56 | −268.47871 | 0.011 | 0.0151 |
| VASP | r2scan+rvv10 (spin) | 600 | Sr2Th2O8 | 15.369 | 56 | −268.47863 | −0.010 | 0.0105 |
| VASP | r2scan+rvv10 | 600 | Sr2Th2O8 | 15.354 | 14 | −268.47847 | −0.002 | 0.0010 |
| VASP | r2scan+rvv10 (spin) | 600 | Sr4Th4O16 | 14.989 | 31 | −531.71551 | 0.037 | 0.0052 |
| VASP | r2scan+rvv10 (spin) | 600 | Sr4Th4O16 | 14.972 | 15 | −531.71498 | −0.015 | 0.0050 |
| VASP | r2scan+rvv10 | 600 | Sr2Th2O8 | 15.354 | 58 | −268.47883 | 0.003 | 0.0008 |
| VASP | r2scan+rvv10 (spin) | 500 | Sr2Th2O8 | 15.354 | 25 | −268.46513 |  | 0.0128 |
| VASP | r2scan+rvv10 (spin) | 500 | Sr2Th2O8 | 15.354 | 25 | −268.46514 |  | 0.0129 |
| VASP | r2scan+rvv10 (spin) | 500 | Sr2Th2O8 | 15.354 | 25 | −268.46514 |  | 0.0133 |
| VASP | r2scan+rvv10 (spin) | 500 | Sr2Th2O8 | 15.354 | 25 | −268.46514 |  | 0.0127 |
| VASP | r2scan+rvv10 (spin) | 500 | Sr1O2 | 13.980 | 18 | −37.56102 |  | 0.0352 |
| VASP | r2scan+rvv10 | 600 | Sr1O2 | 13.720 | 12 | −37.56632 | 0.079 | 0.0055 |
| VASP | r2scan+rvv10 | 600 | Sr1O2 | 13.720 | 50 | −37.56695 | 0.071 | 0.0069 |
| VASP | r2scan+rvv10 (spin) | 500 | Th1O2 | 14.642 | 10 | −97.56986 |  | 0.0000 |
| VASP | r2scan+rvv10 | 600 | Th1O2 | 14.566 | 8 | −97.57000 | 0.072 | 0.0000 |
| VASP | r2scan+rvv10 | 600 | Th1O2 | 14.566 | 22 | −97.57022 | 0.070 | 0.0000 |
| VASP | r2scan+rvv10 (spin) | 500 | Sr2Th2O8 | 15.762 | 12 | −268.71268 |  | 0.1744 |
| VASP | r2scan+rvv10 | 600 | Sr2Th2O8 | 15.248 | 10 | −268.77994 | 0.024 | 0.0165 |
| VASP | r2scan+rvv10 (spin) | 500 | Sr2Th2O8 | 15.354 | 12 | −268.46595 |  | 0.0125 |
| VASP | r2scan+rvv10 | 600 | Sr2Th2O8 | 15.354 | 10 | −268.47825 | 0.002 | 0.0015 |
| VASP | r2scan+rvv10 | 600 | Sr2Th2O8 | 15.354 | 18 | −268.47874 | 0.013 | 0.0049 |
